# Excerpts of the DFT runs: Ga2Ir3Pb3O12

Calculated with VASP (r²SCAN+rVV10).

The nominal charges in Ga2Ir3Pb3O12 are Ga +3, Ir +4, Pb +2 and O -2.

VASP, the last line of OSZICAR for every state that had DFT:
polymorph F1, state F1-1, 20 atoms: 1 F= -.44131726E+03 E0= -.44130349E+03  d E =-.275279E-01  mag=    -0.3529
    E0 / atoms = -441.30349 / 20 = -22.06517 eV
polymorph F1, state F1-5, 60 atoms: 1 F= -.13235196E+04 E0= -.13234854E+04  d E =-.685185E-01
    E0 / atoms = -1323.48540 / 60 = -22.05809 eV
polymorph S4, state S4, 40 atoms: 1 F= -.88215683E+03 E0= -.88212315E+03  d E =-.673555E-01  mag=     0.2751
    E0 / atoms = -882.12315 / 40 = -22.05308 eV
polymorph F2, state F2-1, 40 atoms: 1 F= -.88214231E+03 E0= -.88211272E+03  d E =-.591835E-01  mag=    -0.3519
    E0 / atoms = -882.11272 / 40 = -22.05282 eV
polymorph F2, state F2-2, 40 atoms: 1 F= -.88200951E+03 E0= -.88198365E+03  d E =-.517145E-01  mag=    -0.0666
    E0 / atoms = -881.98365 / 40 = -22.04959 eV
polymorph F3, state F3-1, 20 atoms: 1 F= -.44092490E+03 E0= -.44091675E+03  d E =-.163018E-01  mag=     1.5024
    E0 / atoms = -440.91675 / 20 = -22.04584 eV
polymorph S10, state S10, 20 atoms: 1 F= -.44090523E+03 E0= -.44089382E+03  d E =-.228083E-01  mag=     1.9016
    E0 / atoms = -440.89382 / 20 = -22.04469 eV
polymorph S77, state S77, 40 atoms: 1 F= -.88172526E+03 E0= -.88170819E+03  d E =-.341394E-01  mag=     3.5929
    E0 / atoms = -881.70819 / 40 = -22.04270 eV
polymorph F3, state F3-2, 60 atoms: 1 F= -.13225358E+04 E0= -.13225038E+04  d E =-.639863E-01  mag=     0.2046
    E0 / atoms = -1322.50380 / 60 = -22.04173 eV
polymorph S23, state S23, 40 atoms: 1 F= -.88159649E+03 E0= -.88159649E+03  d E =-.417951E-08  mag=    -0.0025
    E0 / atoms = -881.59649 / 40 = -22.03991 eV
polymorph S58, state S58, 40 atoms: 1 F= -.88147900E+03 E0= -.88147754E+03  d E =-.290332E-02  mag=     1.9816
    E0 / atoms = -881.47754 / 40 = -22.03694 eV
polymorph S48, state S48, 40 atoms: 1 F= -.88142261E+03 E0= -.88142261E+03  d E =-.684062E-06  mag=    -0.0013
    E0 / atoms = -881.42261 / 40 = -22.03557 eV
polymorph S23, state S67, 40 atoms: 1 F= -.88133009E+03 E0= -.88132266E+03  d E =-.148511E-01  mag=     3.9727
    E0 / atoms = -881.32266 / 40 = -22.03307 eV
polymorph S48, state S174, 20 atoms: 1 F= -.44065680E+03 E0= -.44065670E+03  d E =-.191541E-03  mag=     1.0002
    E0 / atoms = -440.65670 / 20 = -22.03283 eV
polymorph S58, state S349, 20 atoms: 1 F= -.44064840E+03 E0= -.44064813E+03  d E =-.525618E-03  mag=     1.0015
    E0 / atoms = -440.64813 / 20 = -22.03241 eV
polymorph F1, state F1-SQS, 60 atoms: 1 F= -.13141000E+04 E0= -.13140802E+04  d E =-.395498E-01  mag=     0.7365
    E0 / atoms = -1314.08020 / 60 = -21.90134 eV
The same for the competing phases that are in no reaction up to 1200 K:
OPb (a lone molecule), 2 atoms: 1 F= -.60481561E+02 E0= -.60481561E+02  d E =-.414032-135
    E0 / atoms = -60.48156 / 2 = -30.24078 eV
O2 (a lone molecule), 2 atoms: 1 F= -.11518326E+02 E0= -.11518326E+02  d E =-.439420E-29  mag=     2.0000
    E0 / atoms = -11.51833 / 2 = -5.75916 eV

VASP's OSZICAR for state F1-1:
       N       E                     dE             d eps       ncg     rms          rms(c)
DAV:   1     0.465255720045E+04    0.46526E+04   -0.10262E+05 74420   0.290E+03
DAV:   2     0.828825174800E+03   -0.38237E+04   -0.35417E+04 70280   0.120E+03
DAV:   3    -0.308836973338E+03   -0.11377E+04   -0.10626E+04 71352   0.595E+02
DAV:   4    -0.523714673913E+03   -0.21488E+03   -0.20474E+03 97120   0.323E+02
DAV:   5    -0.539543852611E+03   -0.15829E+02   -0.15036E+02100800   0.850E+01
DAV:   6    -0.540513455895E+03   -0.96960E+00   -0.93161E+00107928   0.175E+01    0.109E+02
DAV:   7    -0.438098983545E+03    0.10241E+03   -0.60945E+01 91976   0.437E+01    0.766E+01
DAV:   8    -0.440588142822E+03   -0.24892E+01   -0.24595E+01105408   0.280E+01    0.571E+01
DAV:   9    -0.441069965661E+03   -0.48182E+00   -0.24215E+00 95592   0.103E+01    0.448E+01
DAV:  10    -0.441060759527E+03    0.92061E-02   -0.25282E+00 97888   0.103E+01    0.159E+01
DAV:  11    -0.441300979853E+03   -0.24022E+00   -0.88046E-01 95712   0.620E+00    0.643E+00
DAV:  12    -0.441290638698E+03    0.10341E-01   -0.19880E-01102312   0.304E+00    0.324E+00
DAV:  13    -0.441311709883E+03   -0.21071E-01   -0.78184E-02104392   0.188E+00    0.194E+00
DAV:  14    -0.441318030955E+03   -0.63211E-02   -0.25490E-02106504   0.948E-01    0.995E-01
DAV:  15    -0.441318199444E+03   -0.16849E-03   -0.41956E-03100968   0.407E-01    0.836E-01
DAV:  16    -0.441318378408E+03   -0.17896E-03   -0.23160E-03105080   0.283E-01    0.653E-01
DAV:  17    -0.441317643383E+03    0.73503E-03   -0.17241E-03100944   0.305E-01    0.266E-01
DAV:  18    -0.441317587954E+03    0.55429E-04   -0.79479E-04105736   0.155E-01    0.190E-01
DAV:  19    -0.441317512408E+03    0.75546E-04   -0.21375E-04 93632   0.799E-02    0.159E-01
DAV:  20    -0.441317319969E+03    0.19244E-03   -0.11029E-04 91864   0.526E-02    0.873E-02
DAV:  21    -0.441317410818E+03   -0.90850E-04   -0.68858E-05 81360   0.561E-02    0.941E-02
DAV:  22    -0.441317282027E+03    0.12879E-03   -0.28012E-05 61416   0.338E-02    0.189E-02
DAV:  23    -0.441317340952E+03   -0.58925E-04   -0.73212E-06 48424   0.264E-02    0.482E-02
DAV:  24    -0.441317283663E+03    0.57288E-04   -0.49430E-06 46592   0.182E-02    0.113E-02
DAV:  25    -0.441317310625E+03   -0.26961E-04   -0.22982E-06 46576   0.159E-02    0.236E-02
DAV:  26    -0.441317279454E+03    0.31170E-04   -0.46381E-06 46480   0.164E-02    0.659E-03
DAV:  27    -0.441317273138E+03    0.63166E-05   -0.35342E-06 45840   0.162E-02    0.993E-03
DAV:  28    -0.441317259126E+03    0.14012E-04   -0.52232E-06 44184   0.158E-02    0.200E-02
DAV:  29    -0.441317256005E+03    0.31212E-05   -0.46402E-06 42904   0.183E-02
   1 F= -.44131726E+03 E0= -.44130349E+03  d E =-.275279E-01  mag=    -0.3529

VASP's OUTCAR for state F1-1, positions and forces, with the atoms in the order O O O O O O O O O O O O Ga Ga Ir Ir Ir Pb Pb Pb:
 POSITION                                       TOTAL-FORCE (eV/Angst)
 -----------------------------------------------------------------------------------
      3.39313      2.31107      3.51393         0.003577      0.002232      0.002964
     -1.17736      4.98572      2.35010        -0.002011      0.000758     -0.001836
     -0.17235      0.65971      2.65980        -0.002912     -0.001319      0.001462
      1.69924      5.63422      1.35453        -0.005547      0.007956      0.001856
     -0.58894     -0.54094      5.44398        -0.001378      0.000814     -0.000135
     -1.38537      2.14776      6.03172         0.000143     -0.001115     -0.001906
      0.77462      1.70526      4.80207         0.005807     -0.002118      0.001606
      0.86100      3.17386      2.28449         0.000270     -0.006299      0.013623
      4.57702      0.61424      0.04617         0.000402     -0.000533     -0.001831
      1.58971     -2.55467      4.74961         0.006814     -0.006504      0.002483
      2.65326     -0.09223      3.82566        -0.007894      0.004042     -0.000750
      2.24417      1.27708      1.20317         0.011054     -0.017392      0.020015
     -1.15653      0.97487      4.44843        -0.001819     -0.003998     -0.002488
      5.43140     -0.68948      1.28646         0.002664      0.001795      0.001959
      0.74614      4.99358      3.09189         0.001975     -0.002682     -0.008008
      1.66431      1.47911      3.03793        -0.004560      0.011671     -0.019055
      0.39880      3.12284      6.16092        -0.005175      0.008490     -0.010304
      4.49203      2.55741      1.42572         0.005395     -0.001811      0.000306
      4.97247     -2.48359      4.18818         0.000775      0.002692      0.004284
      1.50553     -0.21922      6.05443        -0.007581      0.003320     -0.004247
 -----------------------------------------------------------------------------------
    total drift:                                0.001971     -0.003518     -0.002111
